# A comparison of methods: Nb5Ag3Cl28

The nominal charges in Nb5Ag3Cl28 are Nb +5, Ag +1 and Cl -1.

VASP's OUTCAR for polymorph S2, relaxed in r2SCAN+D3(BJ)
  FREE ENERGIE OF THE ION-ELECTRON SYSTEM (eV)
  ---------------------------------------------------
  free  energy   TOTEN  =      -410.40638760 eV
  energy  without entropy=     -410.40638760  energy(sigma->0) =     -410.40638760
 Edisp (eV)   -3.88552
  in kB      -2.33034    -1.66738    -1.43084    -0.00811     0.15578    -0.01729
  external pressure =       -1.81 kB  Pullay stress =        0.00 kB
 VOLUME and BASIS-vectors are now :
 -----------------------------------------------------------------------------
  energy-cutoff  :      600.00
  volume of cell :      930.41
      direct lattice vectors                 reciprocal lattice vectors
     6.335978589  0.005541542  0.001630474     0.157867622 -0.044226797 -0.000483780
     3.042675815 10.860615147  0.020215055    -0.000080435  0.092099190 -0.000451323
     0.060026686  0.066327340 13.524390105    -0.000018912 -0.000132330  0.073941221
  length of vectors
     6.335981222 11.278796307 13.524685957     0.163946423  0.092100331  0.073941341

VASP's OUTCAR for polymorph S2, relaxed in r2SCAN+D4
  FREE ENERGIE OF THE ION-ELECTRON SYSTEM (eV)
  ---------------------------------------------------
  free  energy   TOTEN  =      -409.46570762 eV
  energy  without entropy=     -409.46570762  energy(sigma->0) =     -409.46570762
  Edisp (eV):   -2.88693
  in kB      -2.19086    -1.63282    -1.44858    -0.01011     0.10038     0.01679
  external pressure =       -1.76 kB  Pullay stress =        0.00 kB
 VOLUME and BASIS-vectors are now :
 -----------------------------------------------------------------------------
  energy-cutoff  :      600.00
  volume of cell :      947.45
      direct lattice vectors                 reciprocal lattice vectors
     6.378021254  0.008179423  0.010578144     0.156845987 -0.044008703 -0.000668569
     3.067315535 10.931343821  0.032713435    -0.000116504  0.091514298 -0.000516774
     0.079515766  0.076868192 13.594492860    -0.000121765 -0.000185974  0.073560962
  length of vectors
     6.378035271 11.353579721 13.594942721     0.162904501  0.091515832  0.073561298

VASP's OUTCAR for polymorph S2, relaxed in r2SCAN+rVV10
  FREE ENERGIE OF THE ION-ELECTRON SYSTEM (eV)
  ---------------------------------------------------
  free  energy   TOTEN  =      -397.28192220 eV
  energy  without entropy=     -397.28192220  energy(sigma->0) =     -397.28192220
  in kB      -2.52483    -1.82124    -1.63407     0.07972     0.18162     0.10891
  external pressure =       -1.99 kB  Pullay stress =        0.00 kB
 VOLUME and BASIS-vectors are now :
 -----------------------------------------------------------------------------
  energy-cutoff  :      600.00
  volume of cell :      918.09
      direct lattice vectors                 reciprocal lattice vectors
     6.311727599 -0.006963614  0.004202938     0.158483426  0.044157985  0.000781998
    -3.009696939 10.801210907  0.035003858     0.000102156  0.092610580  0.000030103
    -0.065268870 -0.004306654 13.470890406    -0.000049713 -0.000254424  0.074233820
  length of vectors
     6.311732840 11.212745337 13.471049213     0.164522143  0.092610641  0.074234273

VASP's OUTCAR for polymorph S3, relaxed in r2SCAN+D3(BJ)
  FREE ENERGIE OF THE ION-ELECTRON SYSTEM (eV)
  ---------------------------------------------------
  free  energy   TOTEN  =      -410.36060112 eV
  energy  without entropy=     -410.36060112  energy(sigma->0) =     -410.36060112
 Edisp (eV)   -3.86438
  in kB      -2.32341    -1.80365    -1.72201     0.02766    -0.08533    -0.01288
  external pressure =       -1.95 kB  Pullay stress =        0.00 kB
 VOLUME and BASIS-vectors are now :
 -----------------------------------------------------------------------------
  energy-cutoff  :      600.00
  volume of cell :      935.10
      direct lattice vectors                 reciprocal lattice vectors
     6.344768512  0.008010206 -0.001162063     0.157611371 -0.000975084 -0.000128885
     0.057672931  9.323053807 -0.006567639    -0.000137380  0.107254254 -0.010771225
     0.022747472  1.587503969 15.807247965     0.000011530  0.000044491  0.063257634
  length of vectors
     6.344773675  9.323234503 15.886779867     0.157614439  0.107793846  0.063257651

VASP's OUTCAR for polymorph S3, relaxed in r2SCAN+D4
  FREE ENERGIE OF THE ION-ELECTRON SYSTEM (eV)
  ---------------------------------------------------
  free  energy   TOTEN  =      -409.42477113 eV
  energy  without entropy=     -409.42477113  energy(sigma->0) =     -409.42477113
  Edisp (eV):   -2.87740
  in kB      -2.11463    -1.71196    -1.59339     0.03121    -0.08084    -0.03369
  external pressure =       -1.81 kB  Pullay stress =        0.00 kB
 VOLUME and BASIS-vectors are now :
 -----------------------------------------------------------------------------
  energy-cutoff  :      600.00
  volume of cell :      950.34
      direct lattice vectors                 reciprocal lattice vectors
     6.388802534  0.004156771 -0.003939412     0.156524387 -0.000874265 -0.000060119
     0.052310570  9.365920962 -0.006926277    -0.000076072  0.106762565 -0.010717708
     0.015004410  1.594271386 15.880947440     0.000038794  0.000046346  0.062963846
  length of vectors
     6.388805101  9.366069605 15.960777487     0.156526840  0.107299209  0.062963875

VASP's OUTCAR for polymorph S3, relaxed in r2SCAN+rVV10
  FREE ENERGIE OF THE ION-ELECTRON SYSTEM (eV)
  ---------------------------------------------------
  free  energy   TOTEN  =      -397.22799952 eV
  energy  without entropy=     -397.22799952  energy(sigma->0) =     -397.22799952
  in kB      -2.77796    -2.31295    -2.18876    -0.01774     0.02131    -0.14214
  external pressure =       -2.43 kB  Pullay stress =        0.00 kB
 VOLUME and BASIS-vectors are now :
 -----------------------------------------------------------------------------
  energy-cutoff  :      600.00
  volume of cell :      923.63
      direct lattice vectors                 reciprocal lattice vectors
     6.307914277  0.008567593 -0.001239180     0.158531734 -0.000562401 -0.000187078
     0.032963466  9.299058218 -0.021600566    -0.000148215  0.107512422 -0.011139075
     0.024363357  1.631064200 15.742425461     0.000012276  0.000147476  0.063507314
  length of vectors
     6.307920217  9.299141730 15.826715496     0.158532842  0.108088029  0.063507486

VASP's OUTCAR for polymorph S5, relaxed in r2SCAN+D3(BJ)
  FREE ENERGIE OF THE ION-ELECTRON SYSTEM (eV)
  ---------------------------------------------------
  free  energy   TOTEN  =      -410.37544156 eV
  energy  without entropy=     -410.37544156  energy(sigma->0) =     -410.37544156
 Edisp (eV)   -3.91081
  in kB      -1.92055    -1.39911    -1.52711     0.02753     0.00544     0.05982
  external pressure =       -1.62 kB  Pullay stress =        0.00 kB
 VOLUME and BASIS-vectors are now :
 -----------------------------------------------------------------------------
  energy-cutoff  :      600.00
  volume of cell :      926.28
      direct lattice vectors                 reciprocal lattice vectors
     6.312128427 -0.033810220 -0.017925796     0.158425989  0.000369824 -0.000408145
    -0.022030040  9.372920298 -0.058301618     0.000542792  0.106629499 -0.009985306
     0.036891562  1.465111381 15.647404457     0.000183517  0.000397721  0.063870690
  length of vectors
     6.312244430  9.373127510 15.715889367     0.158426946  0.107097391  0.063872192

VASP's OUTCAR for polymorph S5, relaxed in r2SCAN+D4
  FREE ENERGIE OF THE ION-ELECTRON SYSTEM (eV)
  ---------------------------------------------------
  free  energy   TOTEN  =      -409.41716069 eV
  energy  without entropy=     -409.41716069  energy(sigma->0) =     -409.41716069
  Edisp (eV):   -2.89896
  in kB      -1.97890    -1.43785    -1.42226    -0.04023    -0.13124    -0.02526
  external pressure =       -1.61 kB  Pullay stress =        0.00 kB
 VOLUME and BASIS-vectors are now :
 -----------------------------------------------------------------------------
  energy-cutoff  :      600.00
  volume of cell :      944.91
      direct lattice vectors                 reciprocal lattice vectors
     6.370387854 -0.014934169 -0.004616174     0.156975527 -0.000105985 -0.000742780
     0.006216550  9.421975906 -0.030622649     0.000241309  0.106101384 -0.010247979
     0.075494235  1.519882448 15.737721788     0.000046513  0.000206422  0.063521440
  length of vectors
     6.370407032  9.422027721 15.811123588     0.156977320  0.106595417  0.063521792

VASP's OUTCAR for polymorph S5, relaxed in r2SCAN+rVV10
  FREE ENERGIE OF THE ION-ELECTRON SYSTEM (eV)
  ---------------------------------------------------
  free  energy   TOTEN  =      -397.21495863 eV
  energy  without entropy=     -397.21495863  energy(sigma->0) =     -397.21495863
  in kB      -2.89419    -2.24481    -2.46402    -0.03737    -0.06620    -0.05947
  external pressure =       -2.53 kB  Pullay stress =        0.00 kB
 VOLUME and BASIS-vectors are now :
 -----------------------------------------------------------------------------
  energy-cutoff  :      600.00
  volume of cell :      918.66
      direct lattice vectors                 reciprocal lattice vectors
     6.291977325 -0.004617883 -0.021131773     0.158927429 -0.000595797 -0.001394668
     0.034786360  9.329027213 -0.021296915     0.000042045  0.107167272 -0.010900276
     0.143271558  1.591389488 15.646474754     0.000214701  0.000145064  0.063895440
  length of vectors
     6.292014505  9.329116378 15.727848532     0.158934665  0.107720202  0.063895965

VASP's OUTCAR for polymorph S4, relaxed in r2SCAN+D3(BJ)
  FREE ENERGIE OF THE ION-ELECTRON SYSTEM (eV)
  ---------------------------------------------------
  free  energy   TOTEN  =      -410.33359786 eV
  energy  without entropy=     -410.33359786  energy(sigma->0) =     -410.33359786
 Edisp (eV)   -3.90086
  in kB      -2.18461    -1.73561    -1.57780     0.02632    -0.00243     0.03118
  external pressure =       -1.83 kB  Pullay stress =        0.00 kB
 VOLUME and BASIS-vectors are now :
 -----------------------------------------------------------------------------
  energy-cutoff  :      600.00
  volume of cell :      928.44
      direct lattice vectors                 reciprocal lattice vectors
     6.338055206 -0.002950212  0.000436439     0.157755991 -0.045479258 -0.000806936
     3.099488675 10.751453002 -0.006442361     0.000043289  0.092998199 -0.000008568
     0.070035642  0.001222491 13.623063480    -0.000005034  0.000045436  0.073404950
  length of vectors
     6.338055907 11.189307986 13.623243559     0.164182723  0.092998210  0.073404964

VASP's OUTCAR for polymorph S4, relaxed in r2SCAN+D4
  FREE ENERGIE OF THE ION-ELECTRON SYSTEM (eV)
  ---------------------------------------------------
  free  energy   TOTEN  =      -409.38532531 eV
  energy  without entropy=     -409.38532531  energy(sigma->0) =     -409.38532531
  Edisp (eV):   -2.90592
  in kB      -2.32753    -1.80103    -1.55140     0.02270    -0.09860     0.01649
  external pressure =       -1.89 kB  Pullay stress =        0.00 kB
 VOLUME and BASIS-vectors are now :
 -----------------------------------------------------------------------------
  energy-cutoff  :      600.00
  volume of cell :      942.26
      direct lattice vectors                 reciprocal lattice vectors
     6.377881631 -0.000284781 -0.000623770     0.156789766 -0.045399525 -0.000808386
     3.123529869 10.787542390 -0.014575764     0.000004145  0.092698396  0.000056462
     0.068193892 -0.008344615 13.695121920     0.000007146  0.000096591  0.073018723
  length of vectors
     6.377881668 11.230659915 13.695294244     0.163232353  0.092698413  0.073018788

VASP's OUTCAR for polymorph S4, relaxed in r2SCAN+rVV10
  FREE ENERGIE OF THE ION-ELECTRON SYSTEM (eV)
  ---------------------------------------------------
  free  energy   TOTEN  =      -397.20689171 eV
  energy  without entropy=     -397.20689171  energy(sigma->0) =     -397.20689171
  in kB      -2.83789    -2.38730    -2.10848    -0.09499    -0.09509    -0.13076
  external pressure =       -2.44 kB  Pullay stress =        0.00 kB
 VOLUME and BASIS-vectors are now :
 -----------------------------------------------------------------------------
  energy-cutoff  :      600.00
  volume of cell :      915.68
      direct lattice vectors                 reciprocal lattice vectors
     6.302408341 -0.029260169  0.000812084     0.158886917  0.046855454  0.000947258
    -3.165598998 10.734156140  0.019532950     0.000433076  0.093287842  0.000239953
    -0.070621189 -0.034534880 13.553782015    -0.000010144 -0.000137249  0.073779742
  length of vectors
     6.302476316 11.191224535 13.554009994     0.165654409  0.093289156  0.073779871

VASP's OUTCAR for polymorph S12, relaxed in r2SCAN+D3(BJ)
  FREE ENERGIE OF THE ION-ELECTRON SYSTEM (eV)
  ---------------------------------------------------
  free  energy   TOTEN  =      -410.20398230 eV
  energy  without entropy=     -410.20398230  energy(sigma->0) =     -410.20398230
 Edisp (eV)   -3.81223
  in kB      -2.19876    -1.73155    -1.67229    -0.06304    -0.08282     0.05595
  external pressure =       -1.87 kB  Pullay stress =        0.00 kB
 VOLUME and BASIS-vectors are now :
 -----------------------------------------------------------------------------
  energy-cutoff  :      600.00
  volume of cell :      948.00
      direct lattice vectors                 reciprocal lattice vectors
     6.380510589 -0.004610123  0.001544413     0.156715429 -0.025286676 -0.026565475
     1.519907587  9.432987042 -0.012644880     0.000079117  0.105984142 -0.010494969
     2.920700042  1.557208139 15.747587616    -0.000015306  0.000087582  0.063495968
  length of vectors
     6.380512441  9.554659779 16.091671810     0.160949887  0.106502531  0.063496030

VASP's OUTCAR for polymorph S12, relaxed in r2SCAN+D4
  FREE ENERGIE OF THE ION-ELECTRON SYSTEM (eV)
  ---------------------------------------------------
  free  energy   TOTEN  =      -409.28408191 eV
  energy  without entropy=     -409.28408191  energy(sigma->0) =     -409.28408191
  Edisp (eV):   -2.82933
  in kB      -2.05676    -1.61343    -1.49967    -0.09515    -0.10026     0.06457
  external pressure =       -1.72 kB  Pullay stress =        0.00 kB
 VOLUME and BASIS-vectors are now :
 -----------------------------------------------------------------------------
  energy-cutoff  :      600.00
  volume of cell :      967.41
      direct lattice vectors                 reciprocal lattice vectors
     6.435200322 -0.013244476  0.014485496     0.155404132 -0.024986088 -0.026760998
     1.520215583  9.483885761 -0.026808447     0.000239925  0.105374607 -0.010240391
     2.975545705  1.533318347 15.847707601    -0.000141640  0.000201093  0.063107747
  length of vectors
     6.435230255  9.604991580 16.197369342     0.159658698  0.105871294  0.063108226

VASP's OUTCAR for polymorph S12, relaxed in r2SCAN+rVV10
  FREE ENERGIE OF THE ION-ELECTRON SYSTEM (eV)
  ---------------------------------------------------
  free  energy   TOTEN  =      -397.04527776 eV
  energy  without entropy=     -397.04527776  energy(sigma->0) =     -397.04527776
  in kB      -2.56431    -2.02915    -1.98310    -0.01217    -0.13965     0.06273
  external pressure =       -2.19 kB  Pullay stress =        0.00 kB
 VOLUME and BASIS-vectors are now :
 -----------------------------------------------------------------------------
  energy-cutoff  :      600.00
  volume of cell :      935.09
      direct lattice vectors                 reciprocal lattice vectors
     6.347287941 -0.009943350 -0.009787615     0.157465909 -0.025772028 -0.026796309
     1.533467345  9.391111153 -0.020866716     0.000149934  0.106434979 -0.010895697
     2.929528170  1.600585423 15.675684632     0.000098518  0.000125590  0.063761832
  length of vectors
     6.347303276  9.515509772 16.027198684     0.161795402  0.106991325  0.063762032

VASP's OUTCAR for polymorph S9, relaxed in r2SCAN+D3(BJ)
  FREE ENERGIE OF THE ION-ELECTRON SYSTEM (eV)
  ---------------------------------------------------
  free  energy   TOTEN  =      -410.27833690 eV
  energy  without entropy=     -410.27833690  energy(sigma->0) =     -410.27833690
 Edisp (eV)   -3.87265
  in kB      -2.28230    -1.68141    -1.72501    -0.01409    -0.06403    -0.06227
  external pressure =       -1.90 kB  Pullay stress =        0.00 kB
 VOLUME and BASIS-vectors are now :
 -----------------------------------------------------------------------------
  energy-cutoff  :      600.00
  volume of cell :      931.68
      direct lattice vectors                 reciprocal lattice vectors
     6.351048447 -0.001413240  0.001701019     0.157454151 -0.000845654 -0.000079607
     0.049992646  9.308397400 -0.001634398     0.000026816  0.107427826 -0.010867558
     0.016530017  1.594229638 15.759295878    -0.000016992  0.000011233  0.063453493
  length of vectors
     6.351048832  9.308531790 15.839736360     0.157456442  0.107976119  0.063453496

VASP's OUTCAR for polymorph S9, relaxed in r2SCAN+D4
  FREE ENERGIE OF THE ION-ELECTRON SYSTEM (eV)
  ---------------------------------------------------
  free  energy   TOTEN  =      -409.34039984 eV
  energy  without entropy=     -409.34039984  energy(sigma->0) =     -409.34039984
  Edisp (eV):   -2.88580
  in kB      -2.05284    -1.55021    -1.54161    -0.04009    -0.06505    -0.05567
  external pressure =       -1.71 kB  Pullay stress =        0.00 kB
 VOLUME and BASIS-vectors are now :
 -----------------------------------------------------------------------------
  energy-cutoff  :      600.00
  volume of cell :      945.92
      direct lattice vectors                 reciprocal lattice vectors
     6.389405874 -0.001850652  0.002085969     0.156508863 -0.000831281 -0.000088228
     0.049666116  9.350790516  0.000592227     0.000034515  0.106943333 -0.010843081
     0.017451392  1.605266363 15.832505446    -0.000020622 -0.000003891  0.063161615
  length of vectors
     6.389406483  9.350922433 15.913686353     0.156511095  0.107491628  0.063161618

VASP's OUTCAR for polymorph S9, relaxed in r2SCAN+rVV10
  FREE ENERGIE OF THE ION-ELECTRON SYSTEM (eV)
  ---------------------------------------------------
  free  energy   TOTEN  =      -397.15110880 eV
  energy  without entropy=     -397.15110880  energy(sigma->0) =     -397.15110880
  in kB      -2.67644    -2.04787    -2.04575    -0.03654     0.03124    -0.06884
  external pressure =       -2.26 kB  Pullay stress =        0.00 kB
 VOLUME and BASIS-vectors are now :
 -----------------------------------------------------------------------------
  energy-cutoff  :      600.00
  volume of cell :      920.45
      direct lattice vectors                 reciprocal lattice vectors
     6.326644327  0.009165416  0.014145071     0.158059349  0.001113323  0.000318894
    -0.065362837  9.270751765  0.030946628    -0.000181461  0.107827137  0.011294125
    -0.020076352 -1.643187728 15.687500556    -0.000142161 -0.000213714  0.063722450
  length of vectors
     6.326666779  9.271033831 15.773336447     0.158063592  0.108417165  0.063722967

VASP's OUTCAR for polymorph S7, relaxed in r2SCAN+D3(BJ)
  FREE ENERGIE OF THE ION-ELECTRON SYSTEM (eV)
  ---------------------------------------------------
  free  energy   TOTEN  =      -410.28148563 eV
  energy  without entropy=     -410.28148563  energy(sigma->0) =     -410.28148563
 Edisp (eV)   -3.83123
  in kB      -2.43099    -1.83262    -1.83243     0.02333     0.07553     0.07675
  external pressure =       -2.03 kB  Pullay stress =        0.00 kB
 VOLUME and BASIS-vectors are now :
 -----------------------------------------------------------------------------
  energy-cutoff  :      600.00
  volume of cell :      944.06
      direct lattice vectors                 reciprocal lattice vectors
     6.335694624  0.001311544 -0.002557978     0.157827498 -0.021729173 -0.031927774
     1.505373766 10.916767623  0.011809272    -0.000019444  0.091606176 -0.001191408
     2.785616948  0.178104711 13.648833898     0.000029596 -0.000083332  0.073261379
  length of vectors
     6.335695276 11.020077357 13.931333383     0.162484026  0.091613926  0.073261433

VASP's OUTCAR for polymorph S7, relaxed in r2SCAN+D4
  FREE ENERGIE OF THE ION-ELECTRON SYSTEM (eV)
  ---------------------------------------------------
  free  energy   TOTEN  =      -409.35491656 eV
  energy  without entropy=     -409.35491656  energy(sigma->0) =     -409.35491656
  Edisp (eV):   -2.85515
  in kB      -2.15420    -1.58557    -1.61650     0.08720     0.08301     0.11472
  external pressure =       -1.79 kB  Pullay stress =        0.00 kB
 VOLUME and BASIS-vectors are now :
 -----------------------------------------------------------------------------
  energy-cutoff  :      600.00
  volume of cell :      959.07
      direct lattice vectors                 reciprocal lattice vectors
     6.372678207  0.012373995  0.004810401     0.156986483 -0.021868867 -0.031958971
     1.533218898 10.979745656  0.018149542    -0.000175974  0.091103387 -0.001223553
     2.818069638  0.189613574 13.712963556    -0.000054837 -0.000112907  0.072936527
  length of vectors
     6.372692036 11.086293532 14.000815665     0.161692236  0.091111773  0.072936635

VASP's OUTCAR for polymorph S7, relaxed in r2SCAN+rVV10
  FREE ENERGIE OF THE ION-ELECTRON SYSTEM (eV)
  ---------------------------------------------------
  free  energy   TOTEN  =      -397.12936137 eV
  energy  without entropy=     -397.12936137  energy(sigma->0) =     -397.12936137
  in kB      -2.71628    -2.21786    -2.22335     0.08025     0.02924     0.13986
  external pressure =       -2.39 kB  Pullay stress =        0.00 kB
 VOLUME and BASIS-vectors are now :
 -----------------------------------------------------------------------------
  energy-cutoff  :      600.00
  volume of cell :      930.85
      direct lattice vectors                 reciprocal lattice vectors
     6.304517209 -0.017932791 -0.005926756     0.158522804 -0.022220552 -0.032358339
     1.526649826 10.864314923  0.018472496     0.000260846  0.092009377 -0.000924166
     2.790520418  0.128514537 13.582448065     0.000068817 -0.000134831  0.073611567
  length of vectors
     6.304545499 10.971068302 13.866737743     0.163310423  0.092014388  0.073611723

VASP's OUTCAR for polymorph S13, relaxed in r2SCAN+D3(BJ)
  FREE ENERGIE OF THE ION-ELECTRON SYSTEM (eV)
  ---------------------------------------------------
  free  energy   TOTEN  =      -410.23863745 eV
  energy  without entropy=     -410.23863745  energy(sigma->0) =     -410.23863745
 Edisp (eV)   -3.84177
  in kB      -2.31003    -1.73193    -1.65851     0.01785    -0.06022     0.02683
  external pressure =       -1.90 kB  Pullay stress =        0.00 kB
 VOLUME and BASIS-vectors are now :
 -----------------------------------------------------------------------------
  energy-cutoff  :      600.00
  volume of cell :      940.49
      direct lattice vectors                 reciprocal lattice vectors
     6.375985586 -0.002799323  0.004016311     0.156838597 -0.030235479 -0.021231194
     1.812053971  9.401583783 -0.002891185     0.000052615  0.106352025 -0.009401315
     2.390949859  1.385694214 15.688995067    -0.000040140  0.000027339  0.063742648
  length of vectors
     6.375987465  9.574618821 15.930516498     0.161131292  0.106766759  0.063742667

VASP's OUTCAR for polymorph S13, relaxed in r2SCAN+D4
  FREE ENERGIE OF THE ION-ELECTRON SYSTEM (eV)
  ---------------------------------------------------
  free  energy   TOTEN  =      -409.30874118 eV
  energy  without entropy=     -409.30874118  energy(sigma->0) =     -409.30874118
  Edisp (eV):   -2.86280
  in kB      -2.14372    -1.63099    -1.53948    -0.01765    -0.06341     0.05038
  external pressure =       -1.77 kB  Pullay stress =        0.00 kB
 VOLUME and BASIS-vectors are now :
 -----------------------------------------------------------------------------
  energy-cutoff  :      600.00
  volume of cell :      954.95
      direct lattice vectors                 reciprocal lattice vectors
     6.412484397 -0.008529131  0.012187258     0.155946524 -0.029951014 -0.021342469
     1.814003712  9.447380852 -0.003329584     0.000158473  0.105815727 -0.009328396
     2.423438821  1.385966187 15.762738662    -0.000120540  0.000045509  0.063455283
  length of vectors
     6.412501651  9.619959746 16.008056975     0.160224475  0.106226231  0.063455414

VASP's OUTCAR for polymorph S13, relaxed in r2SCAN+rVV10
  FREE ENERGIE OF THE ION-ELECTRON SYSTEM (eV)
  ---------------------------------------------------
  free  energy   TOTEN  =      -397.08407804 eV
  energy  without entropy=     -397.08407804  energy(sigma->0) =     -397.08407804
  in kB      -2.42742    -1.95448    -1.88464     0.03732    -0.02953     0.03709
  external pressure =       -2.09 kB  Pullay stress =        0.00 kB
 VOLUME and BASIS-vectors are now :
 -----------------------------------------------------------------------------
  energy-cutoff  :      600.00
  volume of cell :      929.22
      direct lattice vectors                 reciprocal lattice vectors
     6.350801444  0.001061228 -0.002226100     0.157458087 -0.030423375 -0.021220086
     1.807439251  9.362597932 -0.011588067    -0.000021214  0.106800165 -0.009608188
     2.377513273  1.406217399 15.625611247     0.000022417  0.000074870  0.063987348
  length of vectors
     6.350801922  9.535471198 15.867884030     0.161768115  0.107231492  0.063987396

VASP's OUTCAR for polymorph S19, relaxed in r2SCAN+D3(BJ)
  FREE ENERGIE OF THE ION-ELECTRON SYSTEM (eV)
  ---------------------------------------------------
  free  energy   TOTEN  =      -410.19486728 eV
  energy  without entropy=     -410.19486728  energy(sigma->0) =     -410.19486728
 Edisp (eV)   -3.81735
  in kB      -2.14947    -1.61225    -1.57280    -0.02377    -0.03975     0.03683
  external pressure =       -1.78 kB  Pullay stress =        0.00 kB
 VOLUME and BASIS-vectors are now :
 -----------------------------------------------------------------------------
  energy-cutoff  :      600.00
  volume of cell :      947.81
      direct lattice vectors                 reciprocal lattice vectors
     6.398763952 -0.004607958  0.007606792     0.156283056 -0.031647681 -0.021587742
     1.903128189  9.400449310 -0.003508258     0.000088615  0.106356179 -0.010115079
     2.479581501  1.496504199 15.756890482    -0.000075427  0.000038958  0.063472468
  length of vectors
     6.398770133  9.591160328 16.020844138     0.160909912  0.106836134  0.063472525

VASP's OUTCAR for polymorph S19, relaxed in r2SCAN+D4
  FREE ENERGIE OF THE ION-ELECTRON SYSTEM (eV)
  ---------------------------------------------------
  free  energy   TOTEN  =      -409.27376511 eV
  energy  without entropy=     -409.27376511  energy(sigma->0) =     -409.27376511
  Edisp (eV):   -2.84368
  in kB      -1.93768    -1.37916    -1.46317    -0.04490    -0.05221     0.07147
  external pressure =       -1.59 kB  Pullay stress =        0.00 kB
 VOLUME and BASIS-vectors are now :
 -----------------------------------------------------------------------------
  energy-cutoff  :      600.00
  volume of cell :      963.51
      direct lattice vectors                 reciprocal lattice vectors
     6.438744102 -0.011160079  0.014032852     0.155302863 -0.031279437 -0.021697059
     1.905445120  9.466003410 -0.007843182     0.000204846  0.105591672 -0.010014901
     2.509262813  1.494308441 15.806500348    -0.000137775  0.000080164  0.063279404
  length of vectors
     6.438769065  9.655879203 16.074041521     0.159900421  0.106065741  0.063279605

VASP's OUTCAR for polymorph S19, relaxed in r2SCAN+rVV10
  FREE ENERGIE OF THE ION-ELECTRON SYSTEM (eV)
  ---------------------------------------------------
  free  energy   TOTEN  =      -397.03637017 eV
  energy  without entropy=     -397.03637017  energy(sigma->0) =     -397.03637017
  in kB      -2.72891    -2.24706    -2.11069     0.00167    -0.03788     0.08210
  external pressure =       -2.36 kB  Pullay stress =        0.00 kB
 VOLUME and BASIS-vectors are now :
 -----------------------------------------------------------------------------
  energy-cutoff  :      600.00
  volume of cell :      934.59
      direct lattice vectors                 reciprocal lattice vectors
     6.368649655  0.009836476 -0.013133220     0.157023428 -0.031742560 -0.021703139
     1.886420474  9.349925472 -0.026648523    -0.000186806  0.106960555 -0.010476247
     2.480321463  1.541199676 15.691138239     0.000131109  0.000155085  0.063694282
  length of vectors
     6.368670792  9.538364570 15.960548557     0.161663148  0.107472541  0.063694606

VASP's OUTCAR for polymorph S27, relaxed in r2SCAN+D3(BJ)
  FREE ENERGIE OF THE ION-ELECTRON SYSTEM (eV)
  ---------------------------------------------------
  free  energy   TOTEN  =      -410.20748154 eV
  energy  without entropy=     -410.20748154  energy(sigma->0) =     -410.20748154
 Edisp (eV)   -3.81470
  in kB      -2.44176    -1.83592    -1.77557     0.15543     0.11823     0.10017
  external pressure =       -2.02 kB  Pullay stress =        0.00 kB
 VOLUME and BASIS-vectors are now :
 -----------------------------------------------------------------------------
  energy-cutoff  :      600.00
  volume of cell :      949.05
      direct lattice vectors                 reciprocal lattice vectors
     6.293131941  0.009013036  0.003633009     0.158859251  0.019761755  0.027431678
    -1.187203962  9.533953119  0.006951326    -0.000155930  0.104861611  0.009954447
    -2.543285965 -1.504851229 15.812485560    -0.000036430 -0.000050639  0.063230486
  length of vectors
     6.293139444  9.607588857 16.086254390     0.162417011  0.105333151  0.063230517

VASP's OUTCAR for polymorph S27, relaxed in r2SCAN+D4
  FREE ENERGIE OF THE ION-ELECTRON SYSTEM (eV)
  ---------------------------------------------------
  free  energy   TOTEN  =      -409.28536420 eV
  energy  without entropy=     -409.28536420  energy(sigma->0) =     -409.28536420
  Edisp (eV):   -2.83217
  in kB      -2.23982    -1.67054    -1.57238     0.25866     0.16545     0.14567
  external pressure =       -1.83 kB  Pullay stress =        0.00 kB
 VOLUME and BASIS-vectors are now :
 -----------------------------------------------------------------------------
  energy-cutoff  :      600.00
  volume of cell :      968.39
      direct lattice vectors                 reciprocal lattice vectors
     6.344698879  0.025690757  0.016967510     0.157462315  0.019154061  0.026930619
    -1.171801536  9.600047865  0.023567202    -0.000447409  0.104087724  0.009699774
    -2.534616643 -1.490734310 15.880073974    -0.000167581 -0.000174940  0.062928829
  length of vectors
     6.344773580  9.671328413 16.150025379     0.160892874  0.104539658  0.062929295

VASP's OUTCAR for polymorph S27, relaxed in r2SCAN+rVV10
  FREE ENERGIE OF THE ION-ELECTRON SYSTEM (eV)
  ---------------------------------------------------
  free  energy   TOTEN  =      -397.04546894 eV
  energy  without entropy=     -397.04546894  energy(sigma->0) =     -397.04546894
  in kB      -2.96064    -2.27428    -2.33455     0.14534    -0.02392     0.22548
  external pressure =       -2.52 kB  Pullay stress =        0.00 kB
 VOLUME and BASIS-vectors are now :
 -----------------------------------------------------------------------------
  energy-cutoff  :      600.00
  volume of cell :      936.62
      direct lattice vectors                 reciprocal lattice vectors
     6.263860799  0.007222471  0.029290261     0.159489418  0.020090802  0.028520823
    -1.206542602  9.479011238  0.069767981    -0.000172513  0.105394018  0.010904367
    -2.610214910 -1.633512471 15.747099572    -0.000295893 -0.000504321  0.063402396
  length of vectors
     6.263933444  9.555745218 16.045333583     0.163260381  0.105956755  0.063405092

VASP's OUTCAR for AgCl, relaxed in r2SCAN+D3(BJ)
  FREE ENERGIE OF THE ION-ELECTRON SYSTEM (eV)
  ---------------------------------------------------
  free  energy   TOTEN  =       -26.89458417 eV
  energy  without entropy=      -26.89458417  energy(sigma->0) =      -26.89458417
 Edisp (eV)   -0.31720
  in kB      -4.82587    -4.82587    -4.82587    -0.00000     0.00000     0.00000
  external pressure =       -4.83 kB  Pullay stress =        0.00 kB
 VOLUME and BASIS-vectors are now :
 -----------------------------------------------------------------------------
  energy-cutoff  :      600.00
  volume of cell :       41.71
      direct lattice vectors                 reciprocal lattice vectors
    -0.000000000  2.752522126  2.752522126    -0.181651582  0.181651582  0.181651582
     2.752522126  0.000000000  2.752522126     0.181651582 -0.181651582  0.181651582
     2.752522126  2.752522126  0.000000000     0.181651582  0.181651582 -0.181651582
  length of vectors
     3.892654121  3.892654121  3.892654121     0.314629770  0.314629770  0.314629770

VASP's OUTCAR for AgCl, relaxed in r2SCAN+D4
  FREE ENERGIE OF THE ION-ELECTRON SYSTEM (eV)
  ---------------------------------------------------
  free  energy   TOTEN  =       -26.83035051 eV
  energy  without entropy=      -26.83035051  energy(sigma->0) =      -26.83035051
  Edisp (eV):   -0.25111
  in kB      -4.78506    -4.78506    -4.78506     0.00000     0.00000    -0.00000
  external pressure =       -4.79 kB  Pullay stress =        0.00 kB
 VOLUME and BASIS-vectors are now :
 -----------------------------------------------------------------------------
  energy-cutoff  :      600.00
  volume of cell :       41.98
      direct lattice vectors                 reciprocal lattice vectors
    -0.000000000  2.758520421  2.758520421    -0.181256588  0.181256588  0.181256588
     2.758520421  0.000000000  2.758520421     0.181256588 -0.181256588  0.181256588
     2.758520421  2.758520421 -0.000000000     0.181256588  0.181256588 -0.181256588
  length of vectors
     3.901136992  3.901136992  3.901136992     0.313945620  0.313945620  0.313945620

VASP's OUTCAR for AgCl, relaxed in r2SCAN+rVV10
  FREE ENERGIE OF THE ION-ELECTRON SYSTEM (eV)
  ---------------------------------------------------
  free  energy   TOTEN  =       -25.83058082 eV
  energy  without entropy=      -25.83058082  energy(sigma->0) =      -25.83058082
  in kB      -4.72453    -4.72453    -4.72453     0.00000     0.00000    -0.00000
  external pressure =       -4.72 kB  Pullay stress =        0.00 kB
 VOLUME and BASIS-vectors are now :
 -----------------------------------------------------------------------------
  energy-cutoff  :      600.00
  volume of cell :       41.66
      direct lattice vectors                 reciprocal lattice vectors
     0.000000000  2.751541090  2.751541090    -0.181716349  0.181716349  0.181716349
     2.751541090 -0.000000000  2.751541090     0.181716349 -0.181716349  0.181716349
     2.751541090  2.751541090 -0.000000000     0.181716349  0.181716349 -0.181716349
  length of vectors
     3.891266728  3.891266728  3.891266728     0.314741948  0.314741948  0.314741948

VASP's OUTCAR for NbCl5, relaxed in r2SCAN+D3(BJ)
  FREE ENERGIE OF THE ION-ELECTRON SYSTEM (eV)
  ---------------------------------------------------
  free  energy   TOTEN  =      -395.92832267 eV
  energy  without entropy=     -395.92832267  energy(sigma->0) =     -395.92832267
 Edisp (eV)   -3.66215
  in kB      -1.12912    -1.07305    -1.51189     0.00000     0.00000    -0.02718
  external pressure =       -1.24 kB  Pullay stress =        0.00 kB
 VOLUME and BASIS-vectors are now :
 -----------------------------------------------------------------------------
  energy-cutoff  :      600.00
  volume of cell :      951.25
      direct lattice vectors                 reciprocal lattice vectors
    -0.054707244  0.000000000  5.846846073     0.000064278  0.000000000  0.171032982
     9.153104696 -8.887407944 -0.003439932     0.054626466 -0.056259373  0.000511124
     9.153104696  8.887407944 -0.003439932     0.054626466  0.056259373  0.000511124
  length of vectors
     5.847102007 12.757952711 12.757952711     0.171032994  0.078418295  0.078418295

VASP's OUTCAR for NbCl5, relaxed in r2SCAN+D4
  FREE ENERGIE OF THE ION-ELECTRON SYSTEM (eV)
  ---------------------------------------------------
  free  energy   TOTEN  =      -395.00246676 eV
  energy  without entropy=     -395.00246676  energy(sigma->0) =     -395.00246676
  Edisp (eV):   -2.68015
  in kB      -0.83466    -0.87693    -1.17812     0.00000     0.00000    -0.03104
  external pressure =       -0.96 kB  Pullay stress =        0.00 kB
 VOLUME and BASIS-vectors are now :
 -----------------------------------------------------------------------------
  energy-cutoff  :      600.00
  volume of cell :      967.84
      direct lattice vectors                 reciprocal lattice vectors
    -0.055200024 -0.000000000  5.888011970     0.000067939 -0.000000000  0.169837248
     9.211788972 -8.922046765 -0.003684964     0.054278477 -0.056040953  0.000508860
     9.211788972  8.922046765 -0.003684964     0.054278477  0.056040953  0.000508860
  length of vectors
     5.888270714 12.824195418 12.824195418     0.169837262  0.078019231  0.078019231

VASP's OUTCAR for NbCl5, relaxed in r2SCAN+rVV10
  FREE ENERGIE OF THE ION-ELECTRON SYSTEM (eV)
  ---------------------------------------------------
  free  energy   TOTEN  =      -384.01040471 eV
  energy  without entropy=     -384.01040471  energy(sigma->0) =     -384.01040471
  in kB      -0.88068    -1.01839    -1.21010     0.00000     0.00000     0.02246
  external pressure =       -1.04 kB  Pullay stress =        0.00 kB
 VOLUME and BASIS-vectors are now :
 -----------------------------------------------------------------------------
  energy-cutoff  :      600.00
  volume of cell :      935.41
      direct lattice vectors                 reciprocal lattice vectors
    -0.051699269 -0.000000000  5.801190440     0.000016499  0.000000000  0.172378560
     9.107495738 -8.852296140 -0.000871720     0.054899880 -0.056482521  0.000489259
     9.107495738  8.852296140 -0.000871720     0.054899880  0.056482521  0.000489259
  length of vectors
     5.801420803 12.700772666 12.700772666     0.172378561  0.078768721  0.078768721

VASP's OUTCAR for NbCl5 gas, relaxed in r2SCAN+D3(BJ)
  FREE ENERGIE OF THE ION-ELECTRON SYSTEM (eV)
  ---------------------------------------------------
  free  energy   TOTEN  =       -65.10578304 eV
  energy  without entropy=      -65.10578304  energy(sigma->0) =      -65.10578304
 Edisp (eV)   -0.10042
  in kB      -0.06244    -0.05983    -0.06255     0.00057     0.00032    -0.00014
  external pressure =       -0.06 kB  Pullay stress =        0.00 kB
 VOLUME and BASIS-vectors are now :
 -----------------------------------------------------------------------------
  energy-cutoff  :      600.00
  volume of cell :     3138.49
      direct lattice vectors                 reciprocal lattice vectors
    14.418270000  0.000000000  0.000000000     0.069356448 -0.000000000 -0.000000000
     0.000000000 14.653940000  0.000000000     0.000000000  0.068241033 -0.000000000
     0.000000000  0.000000000 14.854340000     0.000000000 -0.000000000  0.067320393
  length of vectors
    14.418270000 14.653940000 14.854340000     0.069356448  0.068241033  0.067320393

VASP's OUTCAR for NbCl5 gas, relaxed in r2SCAN+D4
  FREE ENERGIE OF THE ION-ELECTRON SYSTEM (eV)
  ---------------------------------------------------
  free  energy   TOTEN  =       -65.08230392 eV
  energy  without entropy=      -65.08230392  energy(sigma->0) =      -65.08230392
  Edisp (eV):   -0.07694
  in kB      -0.06211    -0.05954    -0.06222     0.00062     0.00035    -0.00010
  external pressure =       -0.06 kB  Pullay stress =        0.00 kB
 VOLUME and BASIS-vectors are now :
 -----------------------------------------------------------------------------
  energy-cutoff  :      600.00
  volume of cell :     3138.49
      direct lattice vectors                 reciprocal lattice vectors
    14.418270000 -0.000000000 -0.000000000     0.069356448 -0.000000000 -0.000000000
     0.000000000 14.653940000  0.000000000     0.000000000  0.068241033 -0.000000000
     0.000000000  0.000000000 14.854340000     0.000000000 -0.000000000  0.067320393
  length of vectors
    14.418270000 14.653940000 14.854340000     0.069356448  0.068241033  0.067320393

VASP's OUTCAR for NbCl5 gas, relaxed in r2SCAN+rVV10
  FREE ENERGIE OF THE ION-ELECTRON SYSTEM (eV)
  ---------------------------------------------------
  free  energy   TOTEN  =       -63.06744801 eV
  energy  without entropy=      -63.06744801  energy(sigma->0) =      -63.06744801
  in kB      -0.05095    -0.05067    -0.04840     0.00253     0.00467     0.00618
  external pressure =       -0.05 kB  Pullay stress =        0.00 kB
 VOLUME and BASIS-vectors are now :
 -----------------------------------------------------------------------------
  energy-cutoff  :      600.00
  volume of cell :     3138.49
      direct lattice vectors                 reciprocal lattice vectors
    14.418270000 -0.000000000 -0.000000000     0.069356448 -0.000000000 -0.000000000
     0.000000000 14.653940000  0.000000000     0.000000000  0.068241033 -0.000000000
     0.000000000  0.000000000 14.854340000     0.000000000 -0.000000000  0.067320393
  length of vectors
    14.418270000 14.653940000 14.854340000     0.069356448  0.068241033  0.067320393
